# Thermal conductivity of the lattice: Na4SrTe2F2, polymorph S134

The DFT runs are in VASP (r²SCAN+rVV10).

The nominal charges in Na4SrTe2F2 are Na +1, Sr +2, Te -2 and F -1.

Thermal conductivity of the lattice of polymorph S134, from three-phonon and isotope scattering in the learned potential (phono3py, relaxation times, with the terms between branches)
| T (K) | Mean over directions (W/(m K)) | Share from coherence between branches |
| --- | --- | --- |
| 100 | 3.06 | 4% |
| 200 | 1.54 | 12% |
| 300 | 1.11 | 19% |
| 600 | 0.691 | 35% |
| 900 | 0.552 | 46% |

At 300 K, in W/(m K)
| Mean | Error bar | Along a | Along b | Along c | Mean with 30 nm grains |
| --- | --- | --- | --- | --- | --- |
| 1.11 | ±0.20 | 1.27 | 1.07 | 0.994 | 0.850 |

Sources of the error bar of S134, added in quadrature
| Source | Arithmetic | Change (W/(m K)) |
| --- | --- | --- |
| Mesh, carried on to an endless one | (1.108 − 1.026)/(∛(360/128) − 1) | 0.199 |
| Range of the constants | 1.052 − 1.026 | 0.026 |
| The potential against DFT, in the particle part | 0.895 × (0.96²/0.98^3.5 − 1) | −0.010 |
| The potential against DFT, in the coherence | 0.213 × (1/√0.98 − 1) | 0.002 |

Diffusivity κ/C and effusivity √(κC) of S134, from the mean conductivity and the harmonic heat capacity
| T (K) | κ (W/(m K)) | C (MJ/(m³ K)) | Diffusivity (mm²/s) | Effusivity (W √s/(m² K)) |
| --- | --- | --- | --- | --- |
| 100 | 3.06 | 1.14 | 2.69 | 1870 |
| 300 | 1.11 | 1.60 | 0.691 | 1330 |
| 600 | 0.691 | 1.67 | 0.414 | 1070 |

The modes of S134 at 300 K, with medians weighted by the heat carried as particles
| Median frequency (THz) | Speed (km/s) | Lifetime (ps) | Mean free path (nm) |
| --- | --- | --- | --- |
| 1.4 | 1.79 | 4.9 | 9.3 |

Anharmonicity of S134
| T (K) | Width ÷ frequency, capped at 100%, mean by heat capacity | Heat capacity in overdamped modes | Anharmonic share of the rms force |
| --- | --- | --- | --- |
| 100 | 1.0% | 0.0% | 25% |
| 300 | 3.1% | 0.0% | 35% |
| 600 | 6.2% | 0.0% | 54% |

The potential's forces over r²SCAN+rVV10's, in a shaken cell of S134
| Part | Ratio | Rms miss |
| --- | --- | --- |
| Harmonic | 0.98 | 4% |
| Anharmonic | 0.96 | 10% |

Limits and warnings
The bar is the mean's alone, and covers the mesh and the range of the third-order constants, and the potential's difference from DFT. It doesn't cover the harmonic supercell's size, four-phonon scattering, the shift of frequencies with temperature or defects, which may matter more.
In S134 54% of the rms force at 600 K isn't harmonic, so its values at that temperature and above are rough.
No separate long-range electric term is added to the phonons, so the splitting of longitudinal from transverse optical modes is missing at Γ and rough near it.
The values are for a perfect crystal, and assume that the phase survives at each temperature.

Wall time and hardware
The test of anharmonicity, the third-order constants and phono3py's three runs, in the learned potential, for S134 (18 atoms in the cell): 321 s on one H100 and 20 CPU cores, both shared with up to five other calculations.
Three self-consistent points with forces in r²SCAN+rVV10 (VASP, without symmetry), for S134 (18 atoms in the cell): 25 min on 16 CPU cores.


The mesh misses the longest sound waves, which its part of the bar doesn't cover. In other structures that left the conductivity
  too low as a rule, most of all when cold.